# Thermoelectric transport: Cs5K5Rb6Tl5Au6Cl18F9, polymorph S7

The nominal charges in Cs5K5Rb6Tl5Au6Cl18F9 are Cs +1, K +1, Rb +1, Tl +1, Au +1, Cl -1 and F -1.

Seebeck coefficient from the bands alone at 300 K, by net doping, for S12 with a gap of 5.27 eV, and for each other ordering listed with its own gap, in μV/K (VASP, r²SCAN without spin–orbit coupling; BoltzTraP2; ± is the largest change with a tenth of the k-points left out)
| State | Carriers | 10¹⁸ per cm³ | 10¹⁹ | 10²⁰ | 10¹⁹, with the rate following the density of states |
| --- | --- | --- | --- | --- | --- |
| S12 | holes (too heavy for band transport) | +621 | +422 ± 1 | +218 | +430 |
| S7 | holes (too heavy for band transport) | +615 | +416 ± 1 | +211 | +414 |

Flat bands
The electrons of S12 have a mass over 30, so a band's Seebeck coefficient doesn't apply to them.

No power factor or zT
Neither is given for holes and electrons in S12 and S7, since their scattering wasn't calculated.
